# Phonons of Zr in DFT: TbNd2Zr3

Calculated with VASP (r²SCAN+rVV10) and phonopy.

## The displacements

| Run | Atom | Displacement (Å) | Energy above the undisplaced cell (meV) | Restoring force over displacement (eV/Å²) | Electronic steps |
| --- | --- | --- | --- | --- | --- |
| 1 | Zr 1 | 0.0053 0.0092 −0.0169 | 1.26 | 6.587 | 16 |
| 2 | Zr 1 | −0.0053 −0.0092 0.0169 | 1.29 | 6.544 | 15 |

## The run that the report quotes

```
DAV:   9    -0.116793065795E+04   -0.74090E-04   -0.23343E-04 13072   0.276E-02    0.115E-02
DAV:  10    -0.116793075212E+04   -0.94170E-04   -0.71448E-05 12240   0.129E-02    0.514E-03
DAV:  11    -0.116793083606E+04   -0.83944E-04   -0.23297E-05  8880   0.795E-03    0.217E-03
DAV:  12    -0.116793088310E+04   -0.47036E-04   -0.83498E-06  7064   0.503E-03    0.152E-03
DAV:  13    -0.116793091137E+04   -0.28267E-04   -0.32502E-06  6832   0.413E-03    0.123E-03
DAV:  14    -0.116793092762E+04   -0.16254E-04   -0.13497E-06  6760   0.284E-03    0.747E-04
DAV:  15    -0.116793092905E+04   -0.14330E-05   -0.58651E-07  6704   0.199E-03
   1 F= -.11679309E+04 E0= -.11678202E+04  d E =-.221535E+00
```

```
  FREE ENERGIE OF THE ION-ELECTRON SYSTEM (eV)
  ---------------------------------------------------
  free  energy   TOTEN  =     -1167.93092905 eV

  energy  without entropy=    -1167.70939438  energy(sigma->0) =    -1167.82016172
 POSITION                                       TOTAL-FORCE (eV/Angst)
 -----------------------------------------------------------------------------------
     -6.48849      1.86228     -8.96535         0.033298      0.058142     -0.112480
     -3.24158      1.87153     -8.98226        -0.012798     -0.000040      0.002157
     -0.00000     13.10068     -8.98226        -0.000173     -0.001370     -0.005308
     -6.48316      7.48610     -8.98226        -0.001049     -0.001448     -0.001446
     -3.24158      7.48610     -8.98226        -0.001201     -0.000751     -0.005240
     -0.00000      7.48610     -8.98226        -0.003822     -0.005169      0.002187
      1.62079     10.29339     -8.98226        -0.002419     -0.005979      0.002282
     -4.86237      4.67881     -8.98226        -0.003820     -0.016517      0.002137
     -1.62079      4.67881     -8.98226        -0.000842     -0.001516     -0.001487
      1.62079      4.67881     -8.98226        -0.012776     -0.011623      0.002079
     -4.86237     10.29339     -8.98226         0.006284     -0.010967      0.002248
     -1.62079     10.29339     -8.98226        -0.001595     -0.002583     -0.001111
     -6.48315      1.87153     -3.84954         0.000465      0.000455      0.013422
     -3.24158      1.87153     -3.84954        -0.000301     -0.000619     -0.003219
     -0.00000      1.87153     -3.84954         0.000071      0.000743      0.013318
     -6.48316      7.48610     -3.84954        -0.001156     -0.001174     -0.003845
     -3.24158      7.48610     -3.84954        -0.001171     -0.001910     -0.000746
     -0.00000      7.48610     -3.84954        -0.001689      0.000422     -0.003093
     -8.10394      4.67881     -3.84954        -0.000478     -0.000475     -0.003150
     -4.86237      4.67881     -3.84954        -0.000364     -0.001091     -0.003924
     -1.62079      4.67881     -3.84954         0.001049     -0.001208     -0.003157
     -8.10394     -0.93576     -3.84954        -0.002152     -0.003485     -0.002034
     -4.86237     -0.93576     -3.84954        -0.000516     -0.001538     -0.003743
     -1.62079     10.29339     -3.84954        -0.000884     -0.000899     -0.003982
     -4.86237      0.93576     -6.41590         0.016953     -0.008712      0.015615
     -1.62079     12.16491     -6.41590         0.000288      0.000888      0.002664
      1.62079     12.16491     -6.41590        -0.000025      0.001231      0.003129
     -4.86237      6.55034     -6.41590         0.001402      0.001233      0.003567
     -1.62079      6.55034     -6.41590         0.000943      0.001383      0.003339
      1.62079      6.55034     -6.41590        -0.022239     -0.011941      0.026013
     -6.48315      3.74305     -6.41590         0.000463      0.011991      0.005017
     -3.24158      3.74305     -6.41590        -0.002153      0.000840      0.000080
     -0.00000      3.74305     -6.41590         0.001723      0.000857      0.002873
     -6.48316      9.35763     -6.41590         0.002006      0.005464     -0.003784
     -3.24158      9.35763     -6.41590        -0.000087      0.000733      0.003939
     -0.00000      9.35763     -6.41590         0.004531      0.001005     -0.001606
     -4.86237      0.93576     -1.28318         0.001265      0.000628      0.003045
     -1.62079      0.93576     -1.28318         0.009945      0.005961      0.005182
     -8.10394      6.55034     -1.28318        -0.015206      0.009698      0.014709
     -4.86237      6.55034     -1.28318         0.000805      0.000244      0.003775
     -1.62079      6.55034     -1.28318         0.000799      0.001429      0.003237
     -8.10394      0.93576     -1.28318         0.000042      0.001892      0.002665
     -6.48315      3.74305     -1.28318         0.000678      0.000602      0.002570
     -3.24158      3.74305     -1.28318        -0.001332      0.004436     -0.001741
     -0.00000      3.74305     -1.28318         0.000832     -0.023840      0.024194
     -6.48315     -1.87153     -1.28318         0.003892      0.004394     -0.003751
     -3.24158      9.35763     -1.28318         0.000664      0.001751      0.003481
     -0.00000      9.35763     -1.28318         0.001850     -0.001566     -0.000077
 -----------------------------------------------------------------------------------
    total drift:                               -0.000115     -0.000120     -0.000383
```

## Frequencies at the wave vectors that the supercell holds, in THz

(0.000, 0.000, 0.500): 1.79 1.79 1.79 1.79 4.20 4.20

(−0.333, −0.333, 0.333): 1.93 1.93 5.08 5.53 5.53 5.76

(0.333, −0.167, 0.167): 2.21 2.77 3.86 4.30 4.54 4.97

(0.000, 0.500, 0.000): 2.30 2.38 4.76 4.82 5.51 5.56

(−0.167, −0.167, −0.333): 2.38 2.80 4.03 4.16 4.72 5.20

(−0.333, −0.333, −0.167): 3.08 3.08 4.79 5.00 5.00 6.17

(0.500, 0.500, 0.500): 3.85 3.85 3.88 3.88 6.12 6.12
